# Inelastic neutron scattering: MnAsTe4F, polymorph S7

The nominal charges in MnAsTe4F are Mn +4, As +5, Te -2 and F -1.

Inelastic neutron scattering of polymorph S7: peaks of a powder's coherent one-phonon spectrum at 20 K, from the learned potential's phonons, averaged over Q from 2 to 10 1/Å
A peak is a bin, 0.73 meV wide, that stands over three combined standard errors above the dip between it and any higher one. The search starts after the first bin that lies wholly above 0.1 THz, and at most the ten highest are listed.
| Energy (meV) | THz | S (fm² per meV and atom) | Standard error of S over ten batches of directions |
| --- | --- | --- | --- |
| 4.7 | 1.14 | 0.2622 | ±0.0065 |
| 11.3 | 2.72 | 0.1322 | ±0.0010 |
| 12.7 | 3.08 | 0.0920 | ±0.0021 |
| 15.6 | 3.78 | 0.0562 | ±0.0009 |
| 19.3 | 4.66 | 0.0968 | ±0.0029 |
| 20.7 | 5.01 | 0.1097 | ±0.0029 |
| 22.2 | 5.36 | 0.0633 | ±0.0018 |
| 24.4 | 5.89 | 0.0295 | ±0.0015 |
| 27.3 | 6.59 | 0.0461 | ±0.0007 |
| 55.6 | 13.45 | 0.0508 | ±0.0017 |

Limits and warnings
The bars cover the sampling alone. Incoherent scattering, absorption, scattering by several phonons and the modes' widths are left out, as is which Q and E an instrument can reach.
With the force constants interpolated between the supercell's own wave vectors, S7 has imaginary modes down to 0.20i THz, which are left out of any sum that meets them. At q = (0, 1/8, 3/8) in the conventional cell's reciprocal axes, interpolation gives 0.20i THz, and a supercell that holds that wave vector gives 0.39 THz. So that mode is an artefact of the interpolation.
In S7 48% of the rms force at 600 K isn't harmonic, so its values at that temperature and above are rough.
No separate long-range electric term is added to the phonons, so the splitting of longitudinal from transverse optical modes is missing at Γ and rough near it.
The potential has no spins, and magnetic scattering is left out.

Wall time and hardware
The phonons, the pair distributions and the neutron spectra together, in the learned potential, for S7 (14 atoms in the cell): 6 s on one H100 and 20 CPU cores, both shared with up to five other calculations.
